# Local structure and the atoms' vibrations: Ho2Re3H18, polymorph S10

The nominal charges in Ho2Re3H18 are Ho +3, Re +4 and H -1.

Local structure and the atoms' vibrations of polymorph S10: near contacts, from the learned potential's harmonic phonons
| Pair | Contacts in the primitive cell | Mean length (Å) | Static variance (Å²) | Thermal σ² at 20 K (Å²) | At 300 K | Range of lengths (Å) | Range of σ² at 300 K |
| --- | --- | --- | --- | --- | --- | --- | --- |
| H–H | 1 | 1.650 | 0.0000 | 0.0313 | 0.0332 | 1.650 to 1.650 | 0.0332 to 0.0332 |
| Ho–H | 66 | 2.509 | 0.0397 | 0.0242 | 0.0338 | 2.215 to 2.984 | 0.0162 to 0.0581 |
| Re–H | 47 | 1.751 | 0.0099 | 0.0102 | 0.0107 | 1.641 to 2.079 | 0.0079 to 0.0337 |

The atoms' vibrations in S10, where β is the reduced partition function ratio for a nominal isotope one unit heavier than the element's mean mass
| Element | Kinetic energy at 300 K (meV) | Mean force constant (N/m) | 1000 ln β per mass unit at 300 K | At 600 K |
| --- | --- | --- | --- | --- |
| H | 111.85 | 102 | 1407.60 | 490.67 |
| Ho | 39.61 | 115 | 0.19 | 0.05 |
| Re | 41.82 | 663 | 0.63 | 0.20 |

Limits and warnings
The motion is harmonic, so the peaks are symmetric. These values have no error bar of their own. In a shaken cell the potential's harmonic forces are 1.01 times r²SCAN+rVV10's, and σ² goes as the inverse square root of that ratio when cold and as its inverse when hot.
In S10 45% of the rms force at 600 K isn't harmonic, so its values at that temperature and above are rough.
For Ho in S10 48% of the rms force isn't harmonic at 100 K, so that element's motion is rough from there.
No separate long-range electric term is added to the phonons, so the splitting of longitudinal from transverse optical modes is missing at Γ and rough near it.
The H–H shell has no clear end, as the next distance after 1.650 Å is 1.750 Å.
The Ho–H shell has no clear end, as the next distance after 2.984 Å is 3.082 Å.
A shell ends at the widest gap in its distances that begins within 1.35 times the shortest. For loose contacts a small change of structure can move that end far, so their counts and means can't be compared between polymorphs. The H–H contacts stop at 1.650 Å, and the next is at 1.750 Å.
Hydrogen's ln β is rough, since it is first order in a mass that doubles.

Wall time and hardware
The phonons, the pair distributions and the neutron spectra together, in the learned potential, for S10 (46 atoms in the cell): 38 s on one H100 and 20 CPU cores, both shared with up to five other calculations.
